# A search under pressure: Li2Pb3XeO9

DFT here is VASP in r²SCAN+rVV10.

S1998 at 10 GPa, as DFT relaxed it:
Cm; a 13.346, b 3.422, c 8.818, α 90.0, β 115.9, γ 90.0
Li 2a 0.775 0.000 0.045
Li 2a 0.113 0.500 0.777
Pb 2a 0.188 0.500 0.403
Pb 2a 0.310 0.000 0.783
Pb 2a 0.571 0.500 0.022
Xe 2a 0.978 0.000 0.528
O 2a 0.198 0.500 0.652
O 2a 0.998 0.500 0.854
O 2a 0.191 0.000 0.905
O 2a 0.796 0.500 0.521
O 2a 0.932 0.500 0.190
O 2a 0.382 0.500 0.950
O 2a 0.079 0.000 0.279
O 2a 0.684 0.000 0.157
O 2a 0.850 0.500 0.217
Li has 4 or 6 O at 1.88–2.22 Å; Pb has 6 or 7 O at 2.14–2.32 Å; O–O contacts of 1.22 Å.

VASP's OSZICAR for S1998 at 10 GPa, and the stress from its OUTCAR, to which the script adds a correction for the finite basis (the Pulay stress):
       N       E                     dE             d eps       ncg     rms          rms(c)
DAV:   1     0.226442016940E+04    0.22644E+04   -0.59851E+04 17938   0.266E+03
DAV:   2     0.394414366465E+03   -0.18700E+04   -0.17061E+04 16348   0.109E+03
DAV:   3    -0.192150341367E+03   -0.58656E+03   -0.54443E+03 17404   0.541E+02
DAV:   4    -0.306196783188E+03   -0.11405E+03   -0.11089E+03 23736   0.315E+02
DAV:   5    -0.311871908365E+03   -0.56751E+01   -0.56310E+01 24512   0.704E+01
DAV:   6    -0.312022316031E+03   -0.15041E+00   -0.14988E+00 24256   0.104E+01    0.229E+01
DAV:   7    -0.267145333916E+03    0.44877E+02   -0.13427E+01 22912   0.646E+01    0.149E+01
DAV:   8    -0.263263571969E+03    0.38818E+01   -0.18094E+01 25192   0.467E+01    0.947E+00
DAV:   9    -0.263569055784E+03   -0.30548E+00   -0.26467E+00 21416   0.111E+01    0.841E+00
DAV:  10    -0.263393972807E+03    0.17508E+00   -0.19735E+00 24992   0.171E+01    0.246E+00
DAV:  11    -0.263272305329E+03    0.12167E+00   -0.28693E-01 23720   0.757E+00    0.128E+00
DAV:  12    -0.263267071952E+03    0.52334E-02   -0.18911E-01 25072   0.377E+00    0.651E-01
DAV:  13    -0.263269545310E+03   -0.24734E-02   -0.28896E-02 24080   0.206E+00    0.314E-01
DAV:  14    -0.263270077195E+03   -0.53189E-03   -0.99223E-03 24304   0.141E+00    0.181E-01
DAV:  15    -0.263270262473E+03   -0.18528E-03   -0.17763E-03 22000   0.409E-01    0.114E-01
DAV:  16    -0.263270336855E+03   -0.74382E-04   -0.47157E-04 24688   0.251E-01    0.574E-02
DAV:  17    -0.263270362290E+03   -0.25435E-04   -0.21333E-04 23688   0.139E-01    0.281E-02
DAV:  18    -0.263270366941E+03   -0.46513E-05   -0.23594E-05 16136   0.490E-02    0.172E-02
DAV:  19    -0.263270368381E+03   -0.14395E-05   -0.13125E-05 15384   0.502E-02
   1 F= -.26327037E+03 E0= -.26327037E+03  d E =-.293247E-18  mag=     2.0000
  in kB      97.83957    97.18054    98.25096     0.00000     0.00000    -0.05932
  external pressure =       97.76 kB  Pullay stress =        0.00 kB

P2 at 10 GPa, as DFT relaxed it:
P1; a 3.407, b 8.443, c 13.423, α 76.4, β 89.8, γ 78.6
Li 0.507 0.820 0.719
Li 0.649 0.536 0.697
Li 0.997 0.869 0.297
Li 0.183 0.526 0.181
Pb 0.041 0.757 0.539
Pb 0.352 0.129 0.445
Pb 0.126 0.574 0.883
Pb 0.492 0.835 0.014
Pb 0.805 0.206 0.950
Pb 0.673 0.502 0.400
Xe 0.274 0.286 0.677
Xe 0.801 0.228 0.192
O 0.794 0.247 0.501
O 0.365 0.083 0.900
O 0.542 0.744 0.870
O 0.695 0.435 0.836
O 0.922 0.975 0.804
O 0.928 0.981 0.712
O 0.627 0.589 0.551
O 0.081 0.672 0.709
O 0.461 0.911 0.572
O 0.241 0.338 0.999
O 0.922 0.987 0.404
O 0.096 0.664 0.395
O 0.233 0.372 0.341
O 0.496 0.880 0.244
O 0.659 0.599 0.227
O 0.087 0.655 0.035
O 0.404 0.766 0.193
O 0.915 0.971 0.059
Li has 4 to 6 O at 1.83–2.23 Å; Pb has 6 or 7 O at 2.13–2.37 Å; O–O contacts of 1.22–1.47 Å.

VASP's OSZICAR for P2 at 10 GPa, and the stress from its OUTCAR, to which the script adds a correction for the finite basis (the Pulay stress):
       N       E                     dE             d eps       ncg     rms          rms(c)
DAV:   1     0.523860753658E+04    0.52386E+04   -0.10991E+05 17736   0.271E+03
DAV:   2     0.114772187586E+04   -0.40909E+04   -0.37469E+04 15440   0.115E+03
DAV:   3    -0.247311536930E+03   -0.13950E+04   -0.12812E+04 16680   0.593E+02
DAV:   4    -0.595376308235E+03   -0.34806E+03   -0.33243E+03 23776   0.369E+02
DAV:   5    -0.620981533627E+03   -0.25605E+02   -0.24860E+02 24288   0.105E+02
DAV:   6    -0.622019333417E+03   -0.10378E+01   -0.10247E+01 24576   0.210E+01    0.322E+01
DAV:   7    -0.533149774109E+03    0.88870E+02   -0.25064E+01 22648   0.655E+01    0.214E+01
DAV:   8    -0.526082537662E+03    0.70672E+01   -0.37006E+01 25240   0.475E+01    0.135E+01
DAV:   9    -0.526634242498E+03   -0.55170E+00   -0.52637E+00 22368   0.124E+01    0.118E+01
DAV:  10    -0.526270755484E+03    0.36349E+00   -0.30761E+00 25672   0.161E+01    0.370E+00
DAV:  11    -0.526122621193E+03    0.14813E+00   -0.73234E-01 24160   0.761E+00    0.171E+00
DAV:  12    -0.526120545732E+03    0.20755E-02   -0.42126E-01 24664   0.485E+00    0.125E+00
DAV:  13    -0.526117153997E+03    0.33917E-02   -0.11099E-01 23600   0.334E+00    0.498E-01
DAV:  14    -0.526117203114E+03   -0.49117E-04   -0.14205E-02 23600   0.128E+00    0.239E-01
DAV:  15    -0.526118351010E+03   -0.11479E-02   -0.51301E-03 22752   0.418E-01    0.157E-01
DAV:  16    -0.526118430420E+03   -0.79410E-04   -0.15548E-03 23608   0.422E-01    0.847E-02
DAV:  17    -0.526118467134E+03   -0.36714E-04   -0.51484E-04 23384   0.192E-01    0.388E-02
DAV:  18    -0.526118476080E+03   -0.89454E-05   -0.99344E-05 19800   0.859E-02    0.206E-02
DAV:  19    -0.526118473170E+03    0.29100E-05   -0.19676E-05 11768   0.494E-02
   1 F= -.52611847E+03 E0= -.52611847E+03  d E =-.185490E-10  mag=     2.0000
  in kB      96.47604    98.15645    97.59084    -0.01957    -0.15594     0.06753
  external pressure =       97.41 kB  Pullay stress =        0.00 kB

S1052 at 10 GPa, as DFT relaxed it:
P1; a 3.329, b 9.006, c 13.050, α 96.6, β 90.8, γ 90.3
Li 0.347 0.566 0.943
Li 0.328 0.503 0.537
Li 0.128 0.854 0.998
Li 0.306 0.376 0.126
Pb 0.848 0.300 0.886
Pb 0.357 0.994 0.784
Pb 0.842 0.672 0.759
Pb 0.810 0.324 0.317
Pb 0.319 0.994 0.254
Pb 0.808 0.683 0.170
Xe 0.328 0.075 0.542
Xe 0.828 0.716 0.468
O 0.344 0.360 0.984
O 0.842 0.531 0.872
O 0.872 0.057 0.887
O 0.825 0.377 0.571
O 0.342 0.789 0.859
O 0.337 0.596 0.669
O 0.356 0.232 0.776
O 0.844 0.890 0.696
O 0.850 0.354 0.661
O 0.318 0.403 0.407
O 0.810 0.458 0.190
O 0.816 0.081 0.349
O 0.671 0.149 0.065
O 0.322 0.761 0.278
O 0.300 0.681 0.065
O 0.295 0.225 0.221
O 0.833 0.921 0.148
O 0.399 0.065 0.035
Li has 4 O at 1.81–2.23 Å; Pb has 6 O at 2.06–2.31 Å; O–O contacts of 1.21 Å.

VASP's OSZICAR for S1052 at 10 GPa, and the stress from its OUTCAR, to which the script adds a correction for the finite basis (the Pulay stress):
       N       E                     dE             d eps       ncg     rms          rms(c)
DAV:   1     0.516933965821E+04    0.51693E+04   -0.11082E+05 17728   0.266E+03
DAV:   2     0.111502843488E+04   -0.40543E+04   -0.37182E+04 15456   0.113E+03
DAV:   3    -0.256152703888E+03   -0.13712E+04   -0.12591E+04 16640   0.587E+02
DAV:   4    -0.599998034435E+03   -0.34385E+03   -0.32860E+03 24040   0.366E+02
DAV:   5    -0.624199712604E+03   -0.24202E+02   -0.23456E+02 24032   0.102E+02
DAV:   6    -0.625233458135E+03   -0.10337E+01   -0.10223E+01 24672   0.209E+01    0.336E+01
DAV:   7    -0.533421368793E+03    0.91812E+02   -0.47410E+01 22552   0.676E+01    0.213E+01
DAV:   8    -0.527215560189E+03    0.62058E+01   -0.26871E+01 25232   0.371E+01    0.137E+01
DAV:   9    -0.527420589172E+03   -0.20503E+00   -0.42804E+00 24176   0.113E+01    0.117E+01
DAV:  10    -0.527100310058E+03    0.32028E+00   -0.31241E+00 23328   0.160E+01    0.250E+00
DAV:  11    -0.527039066048E+03    0.61244E-01   -0.53359E-01 23568   0.690E+00    0.144E+00
DAV:  12    -0.527040051256E+03   -0.98521E-03   -0.17368E-01 24456   0.242E+00    0.100E+00
DAV:  13    -0.527043697593E+03   -0.36463E-02   -0.53131E-02 24120   0.222E+00    0.742E-01
DAV:  14    -0.527040849258E+03    0.28483E-02   -0.14522E-02 24104   0.129E+00    0.249E-01
DAV:  15    -0.527041249420E+03   -0.40016E-03   -0.73164E-03 23512   0.503E-01    0.160E-01
DAV:  16    -0.527041265511E+03   -0.16091E-04   -0.12661E-03 22384   0.328E-01    0.109E-01
DAV:  17    -0.527041196971E+03    0.68540E-04   -0.34472E-04 23064   0.168E-01    0.477E-02
DAV:  18    -0.527041181899E+03    0.15072E-04   -0.19087E-04 22344   0.131E-01    0.254E-02
DAV:  19    -0.527041182533E+03   -0.63431E-06   -0.32457E-05 14056   0.613E-02
   1 F= -.52704118E+03 E0= -.52704118E+03  d E =-.973964E-39  mag=     4.0001
  in kB      96.19264    98.25818    97.95207    -0.04591     0.15523     0.07458
  external pressure =       97.47 kB  Pullay stress =        0.00 kB

Xe at 10 GPa, as DFT relaxed it:
P63/mmc; a 3.678, b 3.678, c 6.008, α 90.0, β 90.0, γ 120.0
Xe 2c 0.333 0.667 0.250
Xe has 12 neighbours at 3.68 Å.

VASP's OSZICAR for Xe at 10 GPa, and the stress from its OUTCAR, to which the script adds a correction for the finite basis (the Pulay stress):
       N       E                     dE             d eps       ncg     rms          rms(c)
DAV:   1    -0.460539739653E+02   -0.46054E+02   -0.46608E-01  3872   0.225E+00    0.645E-01
DAV:   2    -0.460538481845E+02    0.12578E-03   -0.58027E-03  5200   0.261E-01    0.410E-01
DAV:   3    -0.460540181035E+02   -0.16992E-03   -0.17601E-03  4160   0.127E-01    0.283E-02
DAV:   4    -0.460540155936E+02    0.25099E-05   -0.72769E-05  5104   0.240E-02    0.208E-02
DAV:   5    -0.460540231014E+02   -0.75078E-05   -0.77793E-06  4560   0.107E-02    0.193E-03
DAV:   6    -0.460540228037E+02    0.29775E-06   -0.77387E-08  4192   0.102E-03
   1 F= -.46054023E+02 E0= -.46054023E+02  d E =-.435649E-15
  in kB      99.79415    99.79415   100.09028    -0.00000     0.00000     0.00000
  external pressure =       99.89 kB  Pullay stress =        0.00 kB

PbO2 at 10 GPa, as DFT relaxed it:
Pbca; a 5.206, b 10.270, c 5.320, α 90.0, β 90.0, γ 90.0
Pb 8c 0.768 0.383 0.971
O 8c 0.660 0.300 0.611
O 8c 0.001 0.476 0.261
Pb has 7 O at 2.10–2.30 Å.

VASP's OSZICAR for PbO2 at 10 GPa, and the stress from its OUTCAR, to which the script adds a correction for the finite basis (the Pulay stress):
       N       E                     dE             d eps       ncg     rms          rms(c)
DAV:   1    -0.560053866886E+03   -0.56005E+03   -0.42319E+00  6936   0.188E+01    0.208E+00
DAV:   2    -0.560002534193E+03    0.51333E-01   -0.47959E-01  8368   0.623E+00    0.105E+00
DAV:   3    -0.560003609872E+03   -0.10757E-02   -0.10956E-01  8184   0.251E+00    0.510E-01
DAV:   4    -0.560004638299E+03   -0.10284E-02   -0.15383E-02  8912   0.144E+00    0.211E-01
DAV:   5    -0.560003965812E+03    0.67249E-03   -0.33798E-03  9128   0.567E-01    0.391E-02
DAV:   6    -0.560003985842E+03   -0.20031E-04   -0.43126E-04  7952   0.163E-01    0.154E-02
DAV:   7    -0.560003980441E+03    0.54007E-05   -0.24343E-05  4600   0.615E-02
   1 F= -.56000398E+03 E0= -.56000394E+03  d E =-.714278E-04
  in kB      98.36045    97.43107    97.36230     0.00000     0.00000    -0.00000
  external pressure =       97.72 kB  Pullay stress =        0.00 kB

O at 10 GPa, as DFT relaxed it:
C2/m; a 4.867, b 2.820, c 3.777, α 90.0, β 122.3, γ 90.0
O 4i 0.527 0.500 0.175
O–O contacts of 1.20 Å.

VASP's OSZICAR for O at 10 GPa, and the stress from its OUTCAR, to which the script adds a correction for the finite basis (the Pulay stress):
       N       E                     dE             d eps       ncg     rms          rms(c)
DAV:   1     0.279246190411E+03    0.27925E+03   -0.13778E+04 25908   0.112E+03
DAV:   2    -0.763354356570E+01   -0.28688E+03   -0.25775E+03 31833   0.580E+02
DAV:   3    -0.309786455271E+02   -0.23345E+02   -0.22623E+02 39326   0.146E+02
DAV:   4    -0.314765982177E+02   -0.49795E+00   -0.49707E+00 35413   0.280E+01
DAV:   5    -0.314887567410E+02   -0.12159E-01   -0.12155E-01 38596   0.431E+00
DAV:   6    -0.314892138285E+02   -0.45709E-03   -0.45703E-03 35926   0.882E-01    0.830E+00
DAV:   7    -0.226800761660E+02    0.88091E+01   -0.14646E+00 38872   0.191E+01    0.612E+00
DAV:   8    -0.228804708625E+02   -0.20039E+00   -0.49217E-01 41061   0.797E+00    0.316E+00
DAV:   9    -0.228161399826E+02    0.64331E-01   -0.25761E-01 41492   0.542E+00    0.148E+00
DAV:  10    -0.228530988754E+02   -0.36959E-01   -0.60753E-02 36269   0.312E+00    0.493E-01
DAV:  11    -0.228553245834E+02   -0.22257E-02   -0.64595E-03 38572   0.895E-01    0.192E-01
DAV:  12    -0.228552415220E+02    0.83061E-04   -0.73376E-04 39034   0.378E-01    0.104E-01
DAV:  13    -0.228555223624E+02   -0.28084E-03   -0.26788E-04 33710   0.184E-01    0.192E-02
DAV:  14    -0.228555284451E+02   -0.60827E-05   -0.15502E-05 37710   0.361E-02    0.117E-02
DAV:  15    -0.228555312886E+02   -0.28435E-05   -0.10590E-05 38308   0.358E-02    0.586E-03
DAV:  16    -0.228555306406E+02    0.64807E-06   -0.73733E-07 21359   0.104E-02
   1 F= -.22855531E+02 E0= -.22855531E+02  d E =-.282858E-11  mag=     4.0000
  in kB      94.35250    93.16657    96.06546    -0.00000    -0.00000     0.34252
  external pressure =       94.53 kB  Pullay stress =        0.00 kB

Li2PbO3 at 10 GPa, as DFT relaxed it:
P1; a 5.152, b 5.159, c 10.174, α 80.5, β 85.6, γ 60.1
Li 0.443 0.683 0.274
Li 0.442 0.879 0.725
Li 0.131 0.526 0.737
Li 0.456 0.273 0.499
Li 0.789 0.025 0.262
Li 0.120 0.940 0.500
Li 0.799 0.089 0.032
Li 0.131 0.445 0.967
Pb 0.790 0.180 0.759
Pb 0.463 0.765 0.000
Pb 0.129 0.351 0.240
Pb 0.786 0.614 0.500
O 0.449 0.987 0.377
O 0.455 0.563 0.625
O 0.788 0.905 0.623
O 0.125 0.645 0.375
O 0.791 0.315 0.372
O 0.789 0.741 0.125
O 0.119 0.232 0.626
O 0.137 0.792 0.871
O 0.805 0.477 0.876
O 0.124 0.041 0.129
O 0.477 0.380 0.126
O 0.441 0.149 0.870
Li has 3 to 6 O at 1.90–2.28 Å (uncounted ones from 2.35); Pb has 6 O at 2.11–2.20 Å.

VASP's OSZICAR for Li2PbO3 at 10 GPa, and the stress from its OUTCAR, to which the script adds a correction for the finite basis (the Pulay stress):
       N       E                     dE             d eps       ncg     rms          rms(c)
DAV:   1    -0.362394599123E+03   -0.36239E+03   -0.30391E+00 11688   0.164E+01    0.283E+00
DAV:   2    -0.362374661774E+03    0.19937E-01   -0.33712E-01 14520   0.547E+00    0.181E+00
DAV:   3    -0.362379350213E+03   -0.46884E-02   -0.58661E-02 13472   0.199E+00    0.479E-01
DAV:   4    -0.362379708090E+03   -0.35788E-03   -0.53057E-03 14904   0.855E-01    0.160E-01
DAV:   5    -0.362380107449E+03   -0.39936E-03   -0.55612E-04 15160   0.304E-01    0.385E-02
DAV:   6    -0.362380066216E+03    0.41233E-04   -0.90209E-05 12200   0.107E-01    0.185E-02
DAV:   7    -0.362380034417E+03    0.31799E-04   -0.15428E-05  8120   0.534E-02    0.350E-03
DAV:   8    -0.362380031627E+03    0.27904E-05   -0.47823E-06  6680   0.207E-02
   1 F= -.36238003E+03 E0= -.36238003E+03  d E =-.230419E-16
  in kB      98.31123    98.25452    98.71434    -0.12618     0.04497     0.02289
  external pressure =       98.43 kB  Pullay stress =        0.00 kB

Further known sources of error: forms, sites, paths or phases that the search missed.
